# More states and competing phases in DFT: Na9CaCu9Hg6Pd2Br36

DFT here is VASP in r²SCAN+rVV10.

HgPd2, as DFT relaxed it:
Pnma; a 5.624, b 4.202, c 8.317, α 90.0, β 90.0, γ 90.0
Hg 4c 0.153 0.750 0.592
Pd 4c 0.645 0.750 0.579
Pd 4c 0.589 0.750 0.246
Hg has 12 neighbours at 2.74–3.12 Å; Pd has 12 neighbours at 2.74–2.97 Å.

The relaxation of HgPd2 on the coarser k-mesh, printed by the script:
step   energy/eV  volume/Å³  force/(eV/Å)  pressure/GPa  cycles
   1  -365.96704    200.881        0.0846        -3.001      12
   2  -366.03121    196.371         0.017         0.102      15
   3  -366.03115    196.514        0.0124         0.164      15
   4  -366.03067    196.859        0.0204        -0.151      15
   5  -366.03117    196.683        0.0044        -0.301      16
   6  -366.03145    196.538        0.0063        -0.067      16

VASP's OSZICAR for HgPd2, on the final 8×6×4 k-mesh:
       N       E                     dE             d eps       ncg     rms          rms(c)
DAV:   1    -0.366706930839E+03   -0.36671E+03   -0.41127E+00 23735   0.293E+01    0.674E+00
DAV:   2    -0.366624112270E+03    0.82819E-01   -0.57092E+00 25704   0.335E+01    0.727E+00
DAV:   3    -0.365884690116E+03    0.73942E+00   -0.12486E+00 22392   0.169E+01    0.240E+00
DAV:   4    -0.365921181397E+03   -0.36491E-01   -0.31078E-01 24095   0.346E+00    0.163E+00
DAV:   5    -0.365920691630E+03    0.48977E-03   -0.16462E-02 22496   0.983E-01    0.128E+00
DAV:   6    -0.365918108814E+03    0.25828E-02   -0.62909E-03 22895   0.743E-01    0.470E-01
DAV:   7    -0.365918195531E+03   -0.86716E-04   -0.17867E-03 22584   0.540E-01    0.356E-01
DAV:   8    -0.365918226494E+03   -0.30964E-04   -0.35614E-04 21456   0.204E-01    0.268E-01
DAV:   9    -0.365918222502E+03    0.39921E-05   -0.15957E-04 21048   0.155E-01    0.119E-01
DAV:  10    -0.365918231837E+03   -0.93347E-05   -0.49140E-05 19031   0.425E-02    0.959E-02
DAV:  11    -0.365918231763E+03    0.74244E-07   -0.20430E-06  9317   0.188E-02
   1 F= -.36591823E+03 E0= -.36590508E+03  d E =-.262973E-01

Hg3Pd4, as DFT relaxed it:
R-3; a 12.124, b 12.124, c 5.573, α 90.0, β 90.0, γ 120.0
Hg 18f 0.148 0.713 0.986
Pd 3b 0.667 0.333 0.833
Pd 3a 0.667 0.333 0.333
Pd 18f 0.090 0.472 0.840
Hg has 10 neighbours at 2.75–3.21 Å; Pd has 14 neighbours at 2.75–3.32 Å.

The relaxation of Hg3Pd4 on the coarser k-mesh, printed by the script:
step   energy/eV  volume/Å³  force/(eV/Å)  pressure/GPa  cycles
   1  -463.89696    241.812        0.0729        -2.701      11
   2  -463.96383    236.171        0.0444         0.115      15
   3  -463.96883    236.472        0.0102         0.028      16

VASP's OSZICAR for Hg3Pd4, on the final 7×6×6 k-mesh:
       N       E                     dE             d eps       ncg     rms          rms(c)
DAV:   1    -0.464170275644E+03   -0.46417E+03   -0.36915E+00 52000   0.177E+01    0.374E+00
DAV:   2    -0.464145116266E+03    0.25159E-01   -0.24054E+00 56992   0.137E+01    0.364E+00
DAV:   3    -0.463958483612E+03    0.18663E+00   -0.40395E-01 51344   0.748E+00    0.163E+00
DAV:   4    -0.463966070388E+03   -0.75868E-02   -0.13463E-01 51608   0.195E+00    0.953E-01
DAV:   5    -0.463965124155E+03    0.94623E-03   -0.25056E-02 50784   0.149E+00    0.540E-01
DAV:   6    -0.463963658238E+03    0.14659E-02   -0.59009E-03 53336   0.917E-01    0.243E-01
DAV:   7    -0.463963689561E+03   -0.31323E-04   -0.12436E-03 51120   0.331E-01    0.113E-01
DAV:   8    -0.463963672097E+03    0.17463E-04   -0.36972E-04 48088   0.158E-01    0.452E-02
DAV:   9    -0.463963694240E+03   -0.22142E-04   -0.47139E-05 39256   0.550E-02    0.196E-02
DAV:  10    -0.463963704032E+03   -0.97922E-05   -0.47174E-06 21352   0.205E-02    0.868E-03
DAV:  11    -0.463963705497E+03   -0.14658E-05   -0.28418E-06 20536   0.165E-02
   1 F= -.46396371E+03 E0= -.46395259E+03  d E =-.222291E-01

Na6CaBr8, as DFT relaxed it:
Fm-3m; a 11.775, b 11.775, c 11.775, α 90.0, β 90.0, γ 90.0
Na 24d 0.250 0.000 0.750
Ca 4a 0.000 0.000 0.000
Br 8c 0.250 0.250 0.750
Br 24e 0.500 0.745 0.000
Na has 6 Br at 2.94 Å; Ca has 6 Br at 2.88 Å.

The relaxation of Na6CaBr8 on the coarser k-mesh, printed by the script:
step   energy/eV  volume/Å³  force/(eV/Å)  pressure/GPa  cycles
   1  -164.51768    424.135        0.0313         -0.69      12
   2  -164.54372    415.708         0.035        -0.348       9
   3  -164.55138     408.18        0.0031         0.075      10

VASP's OSZICAR for Na6CaBr8, on the final 4×4×4 k-mesh:
       N       E                     dE             d eps       ncg     rms          rms(c)
DAV:   1    -0.164565138630E+03   -0.16457E+03   -0.22837E+00  1260   0.835E+00    0.107E+00
DAV:   2    -0.164558158871E+03    0.69798E-02   -0.13836E-01  1832   0.289E+00    0.569E-01
DAV:   3    -0.164554793129E+03    0.33657E-02   -0.10281E-02  1928   0.650E-01    0.519E-01
DAV:   4    -0.164552769746E+03    0.20234E-02   -0.26717E-03  1832   0.354E-01    0.942E-02
DAV:   5    -0.164552102740E+03    0.66701E-03   -0.35835E-04  1848   0.988E-02    0.261E-02
DAV:   6    -0.164551912104E+03    0.19064E-03   -0.29073E-05  1496   0.364E-02    0.998E-03
DAV:   7    -0.164551825890E+03    0.86214E-04   -0.48645E-06  1072   0.147E-02    0.348E-03
DAV:   8    -0.164551817724E+03    0.81668E-05   -0.13422E-06   888   0.119E-02    0.118E-03
DAV:   9    -0.164551809756E+03    0.79674E-05   -0.57335E-07   820   0.678E-03    0.495E-04
DAV:  10    -0.164551808155E+03    0.16016E-05   -0.28633E-07   800   0.615E-03
   1 F= -.16455181E+03 E0= -.16455181E+03  d E =-.336559E-31

HgPd3, as DFT relaxed it:
I4/mmm; a 4.023, b 4.023, c 7.875, α 90.0, β 90.0, γ 90.0
Hg 2a 0.000 0.000 0.000
Pd 4d 0.000 0.500 0.750
Pd 2b 0.500 0.500 0.000
Hg has 12 neighbours at 2.81–2.84 Å; Pd has 12 neighbours at 2.81–2.84 Å.

The relaxation of HgPd3 on the coarser k-mesh, printed by the script:
step   energy/eV  volume/Å³  force/(eV/Å)  pressure/GPa  cycles
   1  -112.61395     64.683             0         -2.38      10
   2  -112.62402     63.685             0          0.14      12
   3  -112.62458     63.718             0         0.002      12

VASP's OSZICAR for HgPd3, on the final 9×9×9 k-mesh:
       N       E                     dE             d eps       ncg     rms          rms(c)
DAV:   1    -0.116436716833E+03   -0.11644E+03   -0.20433E+01 11944   0.628E+01    0.131E+01
DAV:   2    -0.114535660195E+03    0.19011E+01   -0.13809E+01 11832   0.745E+01    0.111E+01
DAV:   3    -0.112661914773E+03    0.18737E+01   -0.12650E+01 11820   0.336E+01    0.491E+00
DAV:   4    -0.112702882048E+03   -0.40967E-01   -0.54301E-01 11632   0.626E+00    0.411E+00
DAV:   5    -0.112666744228E+03    0.36138E-01   -0.34004E-02 12704   0.302E+00    0.337E+00
DAV:   6    -0.112647893975E+03    0.18850E-01   -0.24742E-02 14832   0.203E+00    0.187E+00
DAV:   7    -0.112645420610E+03    0.24734E-02   -0.64841E-03 14584   0.115E+00    0.136E+00
DAV:   8    -0.112644106285E+03    0.13143E-02   -0.57395E-03 11848   0.935E-01    0.671E-01
DAV:   9    -0.112644750257E+03   -0.64397E-03   -0.26893E-03 10136   0.759E-01    0.287E-01
DAV:  10    -0.112645016823E+03   -0.26657E-03   -0.12555E-03 12128   0.658E-01    0.160E-01
DAV:  11    -0.112645014837E+03    0.19860E-05   -0.31253E-04 13264   0.249E-01    0.115E-01
DAV:  12    -0.112645016879E+03   -0.20427E-05   -0.48173E-05 11200   0.786E-02    0.512E-02
DAV:  13    -0.112645019245E+03   -0.23658E-05   -0.14222E-04 11088   0.243E-01    0.486E-02
DAV:  14    -0.112645017643E+03    0.16024E-05   -0.15765E-05 11560   0.738E-02    0.286E-02
DAV:  15    -0.112645016598E+03    0.10442E-05   -0.84234E-07  4832   0.162E-02
   1 F= -.11264502E+03 E0= -.11263923E+03  d E =-.115705E-01

Na2CaBr4, as DFT relaxed it:
Cmmm; a 8.242, b 11.833, c 4.198, α 90.0, β 90.0, γ 90.0
Na 4f 0.250 0.250 0.500
Ca 2a 0.000 0.000 0.000
Br 4h 0.241 0.000 0.500
Br 4i 0.500 0.743 0.000
Na has 6 Br at 2.94–2.96 Å; Ca has 6 Br at 2.88–2.89 Å.

The relaxation of Na2CaBr4 on the coarser k-mesh, printed by the script:
step  energy/eV  volume/Å³  force/(eV/Å)  pressure/GPa  cycles
   1  -84.63428     213.85        0.0284        -0.661      10
   2  -84.64801      209.6        0.0292         -0.39       9
   3   -84.6552    204.048         0.002         0.066      11
   4  -84.65528      204.7        0.0003         0.019      10

VASP's OSZICAR for Na2CaBr4, on the final 6×4×4 k-mesh:
       N       E                     dE             d eps       ncg     rms          rms(c)
DAV:   1    -0.846577706663E+02   -0.84658E+02   -0.10957E+00  2296   0.727E+00    0.618E-01
DAV:   2    -0.846580621156E+02   -0.29145E-03   -0.58400E-02  3552   0.249E+00    0.495E-01
DAV:   3    -0.846577227773E+02    0.33934E-03   -0.20540E-03  3352   0.378E-01    0.365E-01
DAV:   4    -0.846571453155E+02    0.57746E-03   -0.18323E-03  3192   0.397E-01    0.455E-02
DAV:   5    -0.846570355756E+02    0.10974E-03   -0.21989E-04  3048   0.876E-02    0.225E-02
DAV:   6    -0.846569869695E+02    0.48606E-04   -0.10387E-05  3016   0.292E-02    0.109E-02
DAV:   7    -0.846569522252E+02    0.34744E-04   -0.28663E-06  2040   0.125E-02    0.225E-03
DAV:   8    -0.846569501050E+02    0.21202E-05   -0.85483E-07  1784   0.955E-03    0.112E-03
DAV:   9    -0.846569493051E+02    0.79986E-06   -0.30644E-07  1664   0.604E-03
   1 F= -.84656949E+02 E0= -.84656949E+02  d E =-.785819E-12

Hg3Pd5, as DFT relaxed it:
Cmmm; a 7.235, b 8.551, c 4.291, α 90.0, β 90.0, γ 90.0
Hg 2b 0.500 0.000 0.000
Hg 4j 0.500 0.731 0.500
Pd 2a 0.000 0.000 0.000
Pd 4e 0.250 0.750 0.000
Pd 4h 0.263 0.000 0.500
Hg has 12 neighbours at 2.74–3.14 Å; Pd has 12 neighbours at 2.74–3.03 Å.

The relaxation of Hg3Pd5 on the coarser k-mesh, printed by the script:
step   energy/eV  volume/Å³  force/(eV/Å)  pressure/GPa  cycles
   1   -253.3227     135.26        0.0414        -2.585      11
   2  -253.34815    132.793        0.0022         -0.02      14
   3  -253.34845    132.749        0.0055         0.014      14

VASP's OSZICAR for Hg3Pd5, on the final 8×6×6 k-mesh:
       N       E                     dE             d eps       ncg     rms          rms(c)
DAV:   1    -0.253415290641E+03   -0.25342E+03   -0.22579E+00 16512   0.177E+01    0.326E+00
DAV:   2    -0.253376414449E+03    0.38876E-01   -0.14207E+00 17864   0.150E+01    0.260E+00
DAV:   3    -0.253280769840E+03    0.95645E-01   -0.26691E-01 16576   0.814E+00    0.113E+00
DAV:   4    -0.253283383679E+03   -0.26138E-02   -0.48053E-02 17152   0.176E+00    0.830E-01
DAV:   5    -0.253282502837E+03    0.88084E-03   -0.39175E-03 16024   0.745E-01    0.358E-01
DAV:   6    -0.253282576902E+03   -0.74065E-04   -0.12244E-03 18296   0.652E-01    0.170E-01
DAV:   7    -0.253282448823E+03    0.12808E-03   -0.48167E-04 17584   0.405E-01    0.959E-02
DAV:   8    -0.253282459552E+03   -0.10729E-04   -0.12978E-04 16400   0.113E-01    0.296E-02
DAV:   9    -0.253282465502E+03   -0.59498E-05   -0.12165E-05 11512   0.461E-02    0.168E-02
DAV:  10    -0.253282470013E+03   -0.45114E-05   -0.54329E-06  9032   0.284E-02    0.554E-03
DAV:  11    -0.253282471316E+03   -0.13036E-05   -0.10462E-06  7160   0.124E-02
   1 F= -.25328247E+03 E0= -.25327549E+03  d E =-.139683E-01

Cu2HgBr4, as DFT relaxed it:
I-42m; a 5.605, b 5.605, c 11.768, α 90.0, β 90.0, γ 90.0
Cu 4d 0.000 0.500 0.750
Hg 2b 0.500 0.500 0.000
Br 8i 0.726 0.726 0.631
Cu has 4 Br at 2.43 Å; Hg has 4 Br at 2.67 Å.

The relaxation of Cu2HgBr4 on the coarser k-mesh, printed by the script:
step   energy/eV  volume/Å³  force/(eV/Å)  pressure/GPa  cycles
   1  -124.85987     191.38        0.0317        -0.688      10
   2  -124.87355    187.574        0.0249        -0.335      14
   3  -124.87891    184.023        0.0133          0.06      12
   4  -124.87915    184.875        0.0018         0.044      14

VASP's OSZICAR for Cu2HgBr4, on the final 5×5×4 k-mesh:
       N       E                     dE             d eps       ncg     rms          rms(c)
DAV:   1    -0.125339533183E+03   -0.12534E+03   -0.43973E+00  4464   0.216E+01    0.713E+00
DAV:   2    -0.125021616171E+03    0.31792E+00   -0.49378E+00  4088   0.370E+01    0.442E+00
DAV:   3    -0.124882492583E+03    0.13912E+00   -0.11416E+00  4432   0.129E+01    0.704E-01
DAV:   4    -0.124880974719E+03    0.15179E-02   -0.62157E-02  4744   0.262E+00    0.431E-01
DAV:   5    -0.124881786255E+03   -0.81154E-03   -0.74022E-03  4360   0.762E-01    0.237E-01
DAV:   6    -0.124881816487E+03   -0.30232E-04   -0.51016E-04  4744   0.257E-01    0.153E-01
DAV:   7    -0.124881849810E+03   -0.33324E-04   -0.23775E-04  3920   0.984E-02    0.257E-02
DAV:   8    -0.124881852453E+03   -0.26430E-05   -0.21828E-05  4328   0.398E-02    0.237E-02
DAV:   9    -0.124881850475E+03    0.19779E-05   -0.22089E-06  2664   0.157E-02
   1 F= -.12488185E+03 E0= -.12488185E+03  d E =-.225943E-14
